# A molecule's splitting by DFT for S24: Zn4HI7

Its self-consistent runs, the preliminary ones and those for corrections included. Energies and band edges depend on the cutoff and k-points, and different programs and functionals share no zero. A gap that is reported also takes in k-points off these meshes
| Program | Functional | Cutoff (eV) | Cell | Å³/atom | k-points | Energy (eV) | Band edges on its mesh (eV) | Pressure (GPa) | Largest force (eV/Å) |
| --- | --- | --- | --- | --- | --- | --- | --- | --- | --- |
| Our DFT code | r2scan | 500 | Zn8H2I14 | 35.831 | 7 | −132044.09870 | 3.2136 6.7353 | 0.501 | 0.0344 |
| Our DFT code | r2scan | 500 | Zn8H2I14 | 35.831 | 7 | −132044.10020 | 3.2106 6.7473 | 0.569 | 0.0009 |
| Our DFT code | r2scan | 500 | Zn8H2I14 | 35.831 | 18 | −132044.10180 | 3.2105 6.7472 | 0.567 | 0.0009 |
| Our DFT code | r2scan | 500 | I14Zn8H2 | 99.987 | 4 | −132042.35526 | −2.6351 0.5089 | 0.043 | 0.0147 |
| Our DFT code | r2scan | 500 | O1H2 | 650.000 | 1 | −600.36901 | −7.5538 −0.3217 | 0.000 | 0.0192 |
| Our DFT code | r2scan | 500 | I14Zn8H4O1 | 88.877 | 4 | −132641.65495 | −2.5817 0.2567 | −0.012 | 0.6487 |
| Our DFT code | r2scan | 500 | I14Zn8H2 | 99.987 | 4 | −132042.35526 | −2.6352 0.5088 | 0.043 | 0.0146 |
| Our DFT code | r2scan | 500 | I14Zn8H4O1 | 88.877 | 4 | −132641.66610 | −2.5802 0.2309 | −0.016 | 0.6409 |
| Our DFT code | r2scan | 500 | I14Zn8H4O1 | 88.877 | 4 | −132641.67087 | −2.5818 0.2247 | −0.022 | 0.6398 |
| Our DFT code | r2scan | 500 | I14Zn8H4O1 | 88.877 | 4 | −132641.67289 | −2.5845 0.2230 | −0.017 | 0.6349 |
| Our DFT code | r2scan | 500 | I14Zn8H4O1 | 88.877 | 4 | −132641.67356 | −2.5761 0.2281 | −0.022 | 0.6329 |
| Our DFT code | r2scan | 500 | I14Zn8H4O1 | 88.877 | 4 | −132641.67437 | −2.5773 0.2255 | −0.020 | 0.6318 |
| Our DFT code | r2scan | 500 | I14Zn8H4O1 | 88.877 | 4 | −132641.67490 | −2.5751 0.2258 | −0.020 | 0.6330 |
| Our DFT code | r2scan | 500 | I14Zn8H4O1 | 88.877 | 4 | −132641.67535 | −2.5722 0.2279 | −0.020 | 0.6326 |
| Our DFT code | r2scan | 500 | I14Zn8H4O1 | 88.877 | 4 | −132641.67564 | −2.5702 0.2287 | −0.021 | 0.6316 |
| Our DFT code | r2scan | 500 | I14Zn8H4O1 | 88.877 | 4 | −132641.68015 | −2.5838 0.2342 | −0.024 | 0.6083 |
| Our DFT code | r2scan | 500 | I14Zn8H4O1 | 88.877 | 4 | −132642.82619 | −2.4380 0.7185 | 0.031 | 0.2363 |
| Our DFT code | r2scan | 500 | I14Zn8H4O1 | 88.877 | 4 | −132642.87437 | −2.4163 0.7321 | 0.017 | 0.1157 |
| Our DFT code | r2scan | 500 | I14Zn8H4O1 | 88.877 | 4 | −132642.93929 | −2.3931 0.7388 | −0.000 | 0.1624 |
| Our DFT code | r2scan | 500 | I14Zn8H4O1 | 88.877 | 4 | −132643.07205 | −2.3403 0.7365 | −0.033 | 0.3742 |
| Our DFT code | r2scan | 500 | I14Zn8H4O1 | 88.877 | 4 | −132643.26756 | −2.2987 0.8518 | −0.061 | 0.5565 |
| Our DFT code | r2scan | 500 | I14Zn8H4O1 | 88.877 | 4 | −132643.34294 | −2.2674 0.8832 | −0.014 | 0.7888 |
| Our DFT code | r2scan | 500 | I14Zn8H4O1 | 88.877 | 4 | −132643.43573 | −2.2765 0.8558 | 0.002 | 0.5465 |
| Our DFT code | r2scan | 500 | I14Zn8H4O1 | 88.877 | 4 | −132643.50388 | −2.3035 0.8275 | −0.002 | 0.1878 |
| Our DFT code | r2scan | 500 | I14Zn8H4O1 | 88.877 | 4 | −132643.51124 | −2.3042 0.8219 | 0.001 | 0.1345 |
| Our DFT code | r2scan | 500 | I14Zn8H4O1 | 88.877 | 4 | −132643.54692 | −2.3047 0.8080 | 0.010 | 0.1228 |
| Our DFT code | r2scan | 500 | I14Zn8H4O1 | 88.877 | 4 | −132643.60855 | −2.3413 0.7658 | 0.011 | 0.1854 |
| Our DFT code | r2scan | 500 | I14Zn8H4O1 | 88.877 | 4 | −132643.65347 | −2.3662 0.7393 | 0.008 | 0.1292 |
| Our DFT code | r2scan | 500 | I14Zn8H4O1 | 88.877 | 4 | −132643.68421 | −2.3926 0.7090 | 0.013 | 0.1104 |
| Our DFT code | r2scan | 500 | I14Zn8H4O1 | 88.877 | 4 | −132643.69098 | −2.4174 0.6819 | 0.021 | 0.1467 |
| Our DFT code | r2scan | 500 | I14Zn8H4O1 | 88.877 | 4 | −132643.69086 | −2.4192 0.6807 | 0.021 | 0.1464 |
| Our DFT code | r2scan | 500 | I14Zn8H4O1 | 88.877 | 4 | −132643.69468 | −2.4117 0.6871 | 0.024 | 0.1451 |
| Our DFT code | r2scan | 500 | I14Zn8H4O1 | 88.877 | 4 | −132641.72325 | −2.6224 0.3257 | −0.013 | 0.4878 |
| Our DFT code | r2scan | 500 | I14Zn8H4O1 | 88.877 | 6 | −132641.70772 | −2.5699 0.2285 | −0.027 | 0.6317 |
| Our DFT code | r2scan | 500 | I14Zn8H2 | 99.987 | 6 | −132042.38628 | −2.6348 0.5077 | 0.037 | 0.0247 |
| Our DFT code | r2scan | 500 | I14Zn8H2 | 99.987 | 4 | −132042.35466 | −2.6312 0.5063 | 0.038 | 0.0397 |
| Our DFT code | r2scan | 500 | I14Zn8H4O1 | 88.877 | 6 | −132643.72530 | −2.4114 0.6860 | 0.018 | 0.1458 |
| Our DFT code | r2scan | 500 | I14Zn8H2 | 99.987 | 4 | −132042.35458 | −2.6348 0.5085 | 0.039 | 0.0210 |
| Our DFT code | r2scan | 500 | I14Zn8H4O1 | 88.877 | 6 | −132641.75581 | −2.6221 0.3250 | −0.019 | 0.4880 |

Further known sources of error: the slab's atoms that were held still.
